# The filling of voids for S1: Er3Al4O4F13

Its self-consistent runs, the preliminary ones and those for corrections included. Energies and band edges depend on the cutoff and k-points, and different programs and functionals share no zero
| Program | Functional | Cutoff (eV) | Cell | Å³/atom | k-points | Energy (eV) | Pressure (GPa) | Largest force (eV/Å) |
| --- | --- | --- | --- | --- | --- | --- | --- | --- |
| VASP | r2scan+rvv10 (spin, 4f in the core) | 500 | Er3Al4O4F13 | 11.108 | 13 | −283.01211 |  | 0.0249 |
| VASP | r2scan+rvv10 (4f in the core) | 600 | Er3Al4O4F13 | 11.109 | 10 | −282.97003 | −0.026 | 0.0054 |
| VASP | r2scan+rvv10 (spin, 4f in the core) | 500 | Er3Al4O4F13H1 | 10.905 | 13 | −283.78878 |  | 0.3143 |
| VASP | r2scan+rvv10 (spin, 4f in the core) | 600 | Er3Al4O4F13H1 | 10.779 | 10 | −283.82860 | 0.013 | 0.0153 |
| VASP | r2scan+rvv10 (spin, 4f in the core) | 500 | Er3Al4O4F13H1 | 10.823 | 13 | −283.86525 |  | 0.2301 |
| VASP | r2scan+rvv10 (spin, 4f in the core) | 600 | Er3Al4O4F13H1 | 10.790 | 10 | −283.84108 | 0.007 | 0.0121 |
| VASP | r2scan+rvv10 (spin, 4f in the core) | 500 | Er3Al4O4F13H1 | 10.790 | 13 | −283.88363 |  | 0.0173 |
| VASP | r2scan+rvv10 (spin, 4f in the core) | 600 | Er3Al4O4F13H1 | 10.797 | 13 | −283.84221 | −0.006 | 0.0005 |
| VASP | r2scan+rvv10 (4f in the core) | 500 | Er3Al4O4F13H1 | 10.797 | 11 | −282.99541 |  | 0.1370 |
| VASP | r2scan+rvv10 (spin, 4f in the core) | 500 | Er3Al4O4F13H1 | 10.797 | 11 | −283.88013 |  | 0.0120 |
| VASP | r2scan+rvv10 (spin, 4f in the core) | 600 | Er3Al4O4F13H1 | 10.797 | 43 | −283.84231 | −0.013 | 0.0014 |
| VASP | r2scan+rvv10 (4f in the core) | 600 | Er3Al4O4F13H1 | 10.762 | 13 | −283.20352 | 0.005 | 0.0143 |
| VASP | r2scan+rvv10 (4f in the core) | 600 | Er3Al4O4F13H1 | 10.764 | 43 | −283.20436 | 0.011 | 0.0033 |
| VASP | r2scan+rvv10 (4f in the core) | 600 | Er3Al4O4F13H1 | 10.764 | 86 | −283.20566 | 0.013 | 0.0041 |
| VASP | r2scan+rvv10 (spin) | 500 | H2 | 11.780 | 30 | −6.81535 |  | 0.0908 |
| VASP | r2scan+rvv10 | 600 | H2 | 12.342 | 18 | −6.82594 | −0.005 | 0.0026 |
| VASP | r2scan+rvv10 | 600 | H2 | 92.853 | 18 | −6.81724 | 0.263 | 0.1970 |
| VASP | r2scan+rvv10 | 600 | H2 | 9.905 | 6 | −6.82726 | 0.073 | 0.0277 |
| VASP | r2scan+rvv10 | 600 | H2 | 63.445 | 22 | −6.81760 | 0.247 | 0.1431 |
| VASP | r2scan+rvv10 | 600 | H2 | 10.039 | 6 | −6.82743 | 0.050 | 0.0298 |
| VASP | r2scan+rvv10 (spin) | 500 | Al2F6 | 10.828 | 13 | −61.48663 |  | 0.0070 |
| VASP | r2scan+rvv10 | 600 | Al2F6 | 10.349 | 10 | −61.48807 | 0.080 | 0.0012 |
| VASP | r2scan+rvv10 | 600 | Al2F6 | 10.349 | 40 | −61.48835 | 0.126 | 0.0000 |
| VASP | r2scan+rvv10 (spin) | 500 | Al4O6 | 8.514 | 13 | −95.09788 |  | 0.0292 |
| VASP | r2scan+rvv10 | 600 | Al4O6 | 8.441 | 10 | −95.10422 | 0.030 | 0.0027 |
| VASP | r2scan+rvv10 | 600 | Al4O6 | 8.441 | 32 | −95.10554 | 0.064 | 0.0028 |
| VASP | r2scan+rvv10 (spin, 4f in the core) | 600 | Er3Al4O4F13H1 | 10.797 | 43 | −283.84230 | −0.058 | 0.0022 |
